# Thermal conductivity of the lattice: SrMnAg2I8, polymorph F3-2

The nominal charges in SrMnAg2I8 are Sr +2, Mn +4, Ag +1 and I -1.

Thermal conductivity of the lattice of polymorph F3-2, from three-phonon and isotope scattering in the learned potential (phono3py, relaxation times, with the terms between branches)
| T (K) | Mean over directions (W/(m K)) | Share from coherence between branches |
| --- | --- | --- |
| 100 | 0.263 | 52% |
| 200 | 0.225 | 71% |
| 300 | 0.212 | 80% |
| 600 | 0.199 | 89% |
| 900 | 0.193 | 93% |

At 300 K, in W/(m K)
| Mean | Error bar | Along a | Along b | Along c | Mean with 30 nm grains |
| --- | --- | --- | --- | --- | --- |
| 0.212 | ±0.020 | 0.261 | 0.240 | 0.145 | 0.210 |

Sources of the error bar of F3-2, added in quadrature
| Source | Arithmetic | Change (W/(m K)) |
| --- | --- | --- |
| Mesh, carried on to an endless one | (0.212 − 0.206)/(∛(78/36) − 1) | 0.020 |
| Range of the constants | 0.205 − 0.206 | −0.001 |

The conductivity of F3-2 by mesh, at 300 K in W/(m K)
| Run | Wave vectors | Of those, on the line through Γ along the cell's longest repeat | Along that repeat | Along a | Along b | Along c | Mean | Largest share of the particle part in one mode and its images |
| --- | --- | --- | --- | --- | --- | --- | --- | --- |
| Main | 78 | 2 | 0.137 | 0.261 | 0.240 | 0.145 | 0.212 | 2% |
| Second run | 108 | 3 | 0.146 | 0.259 | 0.239 | 0.154 | 0.214 | 3% |

Diffusivity κ/C and effusivity √(κC) of F3-2, from the mean conductivity and the harmonic heat capacity
| T (K) | κ (W/(m K)) | C (MJ/(m³ K)) | Diffusivity (mm²/s) | Effusivity (W √s/(m² K)) |
| --- | --- | --- | --- | --- |
| 100 | 0.263 | 1.02 | 0.258 | 520 |
| 300 | 0.212 | 1.14 | 0.186 | 490 |
| 600 | 0.199 | 1.16 | 0.172 | 480 |

The modes of F3-2 at 300 K, with medians weighted by the heat carried as particles
| Median frequency (THz) | Speed (km/s) | Lifetime (ps) | Mean free path (nm) |
| --- | --- | --- | --- |
| 0.7 | 0.60 | 1.7 | 1.1 |

Anharmonicity of F3-2
| T (K) | Width ÷ frequency, capped at 100%, mean by heat capacity | Heat capacity in overdamped modes | Anharmonic share of the rms force |
| --- | --- | --- | --- |
| 100 | 3.9% | 0.0% | 25% |
| 300 | 11.5% | 0.0% | 51% |
| 600 | 23.0% | 0.1% | 72% |

Limits and warnings
The bar is the mean's alone, and covers the mesh and the range of the third-order constants, but those constants weren't tested against DFT for F3-2. It doesn't cover the harmonic supercell's size, four-phonon scattering, the shift of frequencies with temperature or defects, which may matter more.
The main mesh of F3-2 misses the sound waves that run straight along the cell's longest repeat. It gives 0.137 W/(m K) that way at 300 K, against 0.146 on 108 wave vectors, which include them, and the mean goes from 0.212 to 0.214. A mesh that is fine along that line and coarse across it can overstate those waves instead. The bar doesn't cover this, and the anisotropy and the course with temperature in that direction are no surer than these differences.
In F3-2 the modes' widths at 300 K average 12% of their frequencies, counting none as over 100%, and modes wider than their frequency hold 0.0% of the heat capacity. The theory takes the widths to be small, so the value is far rougher than its bar.
With the force constants interpolated between the supercell's own wave vectors, F3-2 has imaginary modes down to 0.13i THz, which are left out of any sum that meets them. At q = (1/6, 0, 0) in the conventional cell's reciprocal axes, interpolation gives 0.13i THz, and a supercell that holds that wave vector gives 0.37 THz. So that mode is an artefact of the interpolation.
The potential has no spins, so magnetic order, its heat capacity and its coupling to the lattice are left out.
In F3-2 51% of the rms force at 300 K isn't harmonic, so its values at that temperature and above are rough.
No separate long-range electric term is added to the phonons, so the splitting of longitudinal from transverse optical modes is missing at Γ and rough near it.
The values are for a perfect crystal, and assume that the phase survives at each temperature.

Wall time and hardware
The test of anharmonicity, the third-order constants and phono3py's three runs, in the learned potential, for F3-2 (48 atoms in the cell): 1,113 s on one H100 and 20 CPU cores, both shared with up to five other calculations.
The test of anharmonicity, the third-order constants and phono3py's three runs, in the learned potential, again for F3-2, with 108 wave vectors on the finest mesh: 1,692 s on one H100 and 20 CPU cores, both shared with up to five other calculations.
